# Adsorption in HSE06 for F1-1: BaSr2Br3Cl3

Its self-consistent runs, the preliminary ones and those for corrections included. Energies and band edges depend on the cutoff and k-points, and different programs and functionals share no zero. A gap that is reported also takes in k-points off these meshes
| Program | Functional | Cutoff (eV) | Cell | Å³/atom | k-points | Energy (eV) | Band edges on its mesh (eV) | Pressure (GPa) | Largest force (eV/Å) |
| --- | --- | --- | --- | --- | --- | --- | --- | --- | --- |
| Our DFT code | r2scan+rvv10 | 500 | Ba4Sr8Br12Cl12 | 28.379 | 7 | −98868.08678 | 4.1690 9.1906 | −0.066 | 0.0130 |
| Our DFT code | r2scan+rvv10 | 500 | Ba4Sr8Br12Cl12 | 28.323 | 7 | −98868.08774 | 4.1898 9.2088 | 0.009 | 0.0046 |
| Our DFT code | r2scan+rvv10 | 500 | Ba4Sr8Br12Cl12 | 28.323 | 23 | −98868.08802 | 4.1898 9.2089 | 0.009 | 0.0046 |
| Our DFT code | r2scan+rvv10 | 500 | Br12Cl12Ba4Sr8 | 83.261 | 4 | −98861.47230 | −3.2025 1.6248 | −0.496 | 0.2572 |
| Our DFT code | r2scan+rvv10 | 500 | Br12Cl12Ba4Sr8 | 83.261 | 4 | −98861.50398 | −3.1831 1.6227 | −0.517 | 0.2622 |
| Our DFT code | r2scan+rvv10 (spin) | 500 | Br12Cl12Ba4Sr8H1 | 81.011 | 2 | −98873.78232 |  | −0.388 | 0.3999 |
| Our DFT code | r2scan+rvv10 | 500 | Br12Cl12Ba4Sr8H1 | 81.011 | 4 | −98874.81267 |  | −0.482 | 0.4012 |
| Our DFT code | r2scan+rvv10 (spin) | 500 | Br12Cl12Ba4Sr8H1 | 81.011 | 2 | −98875.32759 | −1.3651 0.8324 | −0.470 | 0.3882 |
| Our DFT code | r2scan+rvv10 (spin) | 500 | Br12Cl12Ba4Sr8H1 | 81.011 | 4 | −98875.37939 | −1.8217 0.5526 | −0.482 | 0.4138 |
| Our DFT code | r2scan+rvv10 (spin) | 500 | Br12Cl12Ba4Sr8H1 | 81.011 | 4 | −98875.37955 | −1.8239 0.5527 | −0.482 | 0.4138 |
| Our DFT code | r2scan+rvv10 | 500 | Br12Cl12Ba4Sr8 | 83.261 | 4 | −98861.50417 | −3.1837 1.6226 | −0.517 | 0.2622 |
| Our DFT code | r2scan+rvv10 | 500 | Br12Cl12Ba4Sr8 | 83.261 | 4 | −98861.50398 | −3.1834 1.6230 | −0.519 | 0.2616 |
| Our DFT code | r2scan+rvv10 | 500 | Br12Cl12Ba4Sr8 | 83.261 | 4 | −98861.50398 | −3.1832 1.6226 | −0.517 | 0.2622 |
| Our DFT code | r2scan+rvv10 | 500 | H2 | 975.000 | 1 | −31.80144 | −10.7585 0.1427 | 0.000 | 0.0074 |
| Our DFT code | hse06+d4 (spin) | 420 | Br12Cl12Ba4Sr8H1 | 81.011 | 2 | −98679.14904 |  |  | 0.4071 |
| Our DFT code | r2scan+rvv10 (spin) | 500 | Br12Cl12Ba4Sr8H1 | 81.011 | 2 | −98875.34777 |  |  | 0.4155 |
| Our DFT code | r2scan+rvv10 (spin) | 500 | Br12Cl12Ba4Sr8H1 | 81.011 | 4 | −98875.37955 |  |  | 0.4138 |
| Our DFT code | r2scan+rvv10 | 500 | Br12Cl12Ba4Sr8 | 83.261 | 2 | −98861.47086 | −3.1825 1.6239 |  | 0.2659 |
| Our DFT code | r2scan+rvv10 | 500 | Br12Cl12Ba4Sr8 | 83.261 | 4 | −98861.50417 | −3.1837 1.6226 |  | 0.2622 |
| Our DFT code | hse06+d4 | 420 | Br12Cl12Ba4Sr8 | 83.261 | 2 | −98665.34774 | −3.6796 1.6970 |  | 0.2829 |
| Our DFT code | hse06+d4 | 420 | H2 | 975.000 | 1 | −31.79664 | −11.5702 −0.0797 |  | 0.1274 |

Further known sources of error: the slab's atoms that were held still.
